# Charges and bonding: ScTl8FeBr12Cl2, polymorph S921

The nominal charges in ScTl8FeBr12Cl2 are Sc +3, Tl +1, Fe +3, Br -1 and Cl -1.

Charges and bonding of ScTl8FeBr12Cl2 in polymorph S921
Structure: S921 (P1), 24 atoms
Spins: parallel, as relaxed; U − J: Fe 2.5 eV, as calculated in VASP for this composition, chosen within the range tried to match HSE06's moment
Method: Bader basins of the density in r²SCAN+U with rVV10, by critic2

Bader charges (e) and basin volumes (Å³), as each element's mean (± is the change with lighter settings and to HSE06, and at least 0.01)
Sc: +1.94 ± 0.05, nominal charge +3, volume 10.2
Tl: +0.70 ± 0.02, nominal charge +1, volume 30.4, sites from +0.67 to +0.73
Fe: +1.51 ± 0.02, nominal charge +3, volume 10.3
Br: -0.64 ± 0.01, nominal charge -1, volume 34.6, sites from -0.68 to -0.58
Cl: -0.72 ± 0.02, nominal charge -1, volume 28.5
Nominal charges are assumed with the formula, for every polymorph alike, and need not be this structure's oxidation states

Hirshfeld charges (e), as each element's mean
Sc +0.31, Tl +0.26, Fe +0.34, Br -0.19, Cl -0.21

Least density on the line between neighbours (e/Å³), as a mean, with their mean distance and the ELF there
Fe–Br: 0.36 at 2.56 Å, ELF 0.34
Sc–Cl: 0.36 at 2.48 Å, ELF 0.19
Sc–Br: 0.30 at 2.66 Å, ELF 0.18
Tl–Br: 0.10 at 3.40 Å, ELF 0.09
Tl–Cl: 0.10 at 3.29 Å, ELF 0.07
Tl–Fe: 0.05 at 3.99 Å, ELF 0.03
Tl–Tl: 0.05 at 3.80 Å, ELF 0.04

Range of the smooth density's electrostatic energy at the nuclei, among each element's sites (eV; not core levels: no exchange, correlation or one-centre terms)
Sc 0.00, Tl 0.22, Fe 0.00, Br 0.67, Cl 0.05

Moments of 0.1 μB or more, in spheres (radii Fe 1.14 Å, Br 1.14 Å; the spin outside is missed, so projected moments can be larger)
Fe +4.06; Br +0.10, +0.10, +0.10

Wall time and hardware
r²SCAN+rVV10+U, self-consistent (for the charges), in VASP at 600 eV, 24 atoms of S921 (P1), 14 k-points, 148 bands: 1479 s on 16 CPU cores (AMD EPYC)
r²SCAN+rVV10+U, ELF of converged orbitals (for the charges), in VASP at 600 eV, 24 atoms of S921 (P1), 14 k-points, 148 bands: 24 s on 16 CPU cores (AMD EPYC)
r²SCAN+U, self-consistent (for the charges' error bars), in VASP at 500 eV, 24 atoms of S921 (P1), 1 k-point, 148 bands: 94 s on 16 CPU cores (AMD EPYC)
HSE06, self-consistent from converged r²SCAN+U orbitals (for the charges' error bars), in VASP at 500 eV, 24 atoms of S921 (P1), 1 k-point, 144 bands: 178 s on 16 CPU cores (AMD EPYC)
Bader basins in critic2, 24 atoms of S921 (P1), grid 150×160×160: 11.8 s with 16 CPU threads (AMD EPYC)
Hirshfeld charges in critic2, 24 atoms of S921 (P1), grid 150×160×160: 27.6 s with 16 CPU threads (AMD EPYC)
